# Powder patterns and thermal motion: Cs6KTlZn6Au4Cl24, polymorph S17

DFT here is VASP in r²SCAN+rVV10.

The nominal charges in Cs6KTlZn6Au4Cl24 are Cs +1, K +1, Tl +1, Zn +2, Au +1 and Cl -1.

Conventional cell of polymorph S17 at 300 K, from DFT's static cell and the learned potential's expansion by zero-point and thermal motion together
| Space group | a (Å) | b | c | α (°) | β | γ |
| --- | --- | --- | --- | --- | --- | --- |
| P1 | 9.593 | 12.067 | 12.757 | 100.9 | 102.0 | 111.8 |

Its highest X-ray peaks from 2θ = 3.1° to 70°, simulated for a wavelength of 1.5406 Å and lines 0.12° wide, each given by the reflection that adds the most at its top, and how far the learned potential's own cell would shift that
| h k l | d (Å) | 2θ (°) | Peak's height (highest = 100) | Shift in 2θ (°) |
| --- | --- | --- | --- | --- |
| 0 1 −1 | 9.467 | 9.33 | 60 | −0.02 |
| 1 2 −1 | 4.101 | 21.65 | 63 | 0.05 |
| 0 0 3 | 3.976 | 22.34 | 100 | −0.02 |
| −2 2 2 | 3.650 | 24.37 | 48 | −0.06 |
| 0 3 −3 | 3.156 | 28.26 | 50 | −0.07 |
| 1 2 −4 | 2.896 | 30.85 | 48 | −0.06 |

Mean square displacements in S17 at 300 K, in the learned potential (Å²)
| Cl | K | Zn | Cs | Au | Tl |
| --- | --- | --- | --- | --- | --- |
| 0.0464 | 0.0451 | 0.0319 | 0.0379 | 0.0462 | 0.0501 |

Limits and warnings
Texture, absorption, anomalous scattering and diffuse scattering are left out.
In S17 58% of the rms force at 600 K isn't harmonic, so its values at that temperature and above are rough.
For Cs in S17 45% of the rms force isn't harmonic at 300 K, so that element's motion is rough from there.
No separate long-range electric term is added to the phonons, so the splitting of longitudinal from transverse optical modes is missing at Γ and rough near it.
